# Thermodynamic integration for S1: Er3Al4O4F13

Its self-consistent runs, the preliminary ones and those for corrections included. Energies and band edges depend on the cutoff and k-points, and different programs and functionals share no zero
| Program | Functional | Cutoff (eV) | Cell | Å³/atom | k-points | Energy (eV) | Pressure (GPa) | Largest force (eV/Å) |
| --- | --- | --- | --- | --- | --- | --- | --- | --- |
| VASP | r2scan+rvv10 (4f in the core) | 600 | Er3Al4O4F13 | 11.108 | 23 | −282.96966 | 0.092 | 0.0215 |
| VASP | r2scan+rvv10 (4f in the core) | 600 | Er6Al8O8F26 | 11.615 | 6 | −559.60000 | −2.840 | 4.5909 |
| VASP | r2scan+rvv10 (4f in the core) | 600 | Er6Al8O8F26 | 11.666 | 6 | −557.32542 | −2.973 | 4.6126 |
| VASP | r2scan+rvv10 (4f in the core) | 600 | Er6Al8O8F26 | 13.074 | 6 | −534.00229 | 5.780 | 10.4811 |
| VASP | r2scan+rvv10 (4f in the core) | 600 | Er6Al8O8F26 | 11.790 | 6 | −555.80058 | −4.127 | 4.1278 |
| VASP | r2scan+rvv10 (4f in the core) | 600 | Er6Al8O8F26 | 11.222 | 6 | −561.31488 | −2.911 | 3.3655 |
| VASP | r2scan+rvv10 (4f in the core) | 600 | Er6Al8O8F26 | 13.178 | 6 | −538.79315 | −0.962 | 7.0093 |
| VASP | r2scan+rvv10 (4f in the core) | 600 | Er6Al8O8F26 | 14.246 | 6 | −534.16399 | −4.656 | 9.9746 |
| VASP | r2scan+rvv10 (4f in the core) | 600 | Er6Al8O8F26 | 12.503 | 6 | −549.90700 | −3.113 | 4.8871 |
| VASP | r2scan+rvv10 (4f in the core) | 600 | Er6Al8O8F26 | 13.594 | 6 | −528.50486 | 0.489 | 8.2545 |
| VASP | r2scan+rvv10 (4f in the core) | 600 | Er6Al8O8F26 | 14.949 | 6 | −526.32033 | −3.886 | 9.5476 |
| VASP | r2scan+rvv10 (4f in the core) | 600 | Er6Al8O8F26 | 10.926 | 6 | −562.96979 | 0.556 | 2.3339 |
| VASP | r2scan+rvv10 (4f in the core) | 600 | Er6Al8O8F26 | 13.311 | 6 | −530.55718 | 0.294 | 9.2771 |
| VASP | r2scan+rvv10 (4f in the core) | 600 | Er6Al8O8F26 | 12.528 | 6 | −541.55242 | −2.992 | 7.1747 |
